# Molecular dynamics: survival, melting and thermal motion: Fe5Pd4O2F14, polymorph S6

The nominal charges in Fe5Pd4O2F14 are Fe +2, Pd +2, O -2 and F -1.

Heating polymorph S6 at 20 K/ps and zero pressure in the learned potential (450 atoms, classical nuclei, and no surface, so a crystal superheats); ± is the standard error over runs, or half the step between readings if larger
run   mean order stays under 0.25 (K)  all atoms flow (K)  run ended (K)
1     1680                             1680                1840, flowing
2     1680                             1680                1840, flowing
3     1680                             1680                1840, flowing
mean  1680 ± 20                        1680 ± 20

The melt less the crystal, both at 1160 K; ± is from five blocks of 8 ps in all, doubled for their correlation, and leaves out slower swings of the melt, which may not have settled in so short a run
enthalpy, the heat of melting (meV/atom)  96 ± 9
change of volume (Å³/atom)                0.00 ± 0.13

A slab of the crystal beside its melt, which began as a third of the box, 40 ps at each temperature after 4 ps of settling; the rise is between the run's first and last 6 ps, so it misses what melted sooner and can be small where the slab has gone; ± is from the enthalpy's scatter, allowing for its correlation; only growth shows that a run is below the melting point, since a slab can stand this long above it
T (K)  enthalpy's rise (% of the heat of melting)  slab's atoms still in place, steadiest element (%)  melt on the lattice (%)
940    -14 ± 3                                     100                                                 8 to 9
1060   -10 ± 4                                     100                                                 4 to 5
1180   -14 ± 4                                     94                                                  3 to 5
1290   15 ± 5                                      76                                                  3 to 4
1410   45 ± 7                                      16                                                  4 to 3
1530   44 ± 8                                      1                                                   4 to 4

Fixed temperatures, 50 ps each; ± is from five blocks; the enthalpy is from the crystal at rest; order is 1 at rest, and falls to 0 in a liquid but also where whole layers slide or groups turn; moves are over the last 40 ps, after settling; relaxed is the last frame at 0 K against the start
T set (K)  found (K)  enthalpy (meV/atom)  V (Å³/atom)     mean order  elements' order  atoms beyond 2 Å, 6 Å (%)  relaxed (meV/atom)
300        301        78.8 ± 1.2           14.250 ± 0.009  0.97        0.96 to 0.98     0, 0                       0.0
525        525        139.8 ± 1.5          14.553 ± 0.018  0.94        0.92 to 0.96     0, 0                       0.0
750        749        201.9 ± 1.6          14.777 ± 0.014  0.86        0.82 to 0.93     0, 0                       0.7
950        949        257.8 ± 0.4          14.845 ± 0.024  0.84        0.79 to 0.92     0, 0                       1.5
1175       1179       324.8 ± 3.0          14.973 ± 0.010  0.78        0.71 to 0.89     0, 0                       0.7

Straight lines through the runs set at 300, 525, 750, 950 and 1175 K, against the temperatures found
volume expansion (10⁻⁶/K)  55 ± 8
heat capacity (k/atom)     3.25 ± 0.04

Motion with no defects put in: the thermal factor B at 300 K, which is 8π² times an atom's variance along one direction, among those that kept to one site; and the moves from start to end of 40 ps at 1175 K; D is an upper limit where under two atoms went 6 Å
element  B (Å²)       atoms in B  atoms beyond 2 Å  beyond 6 Å  D (cm²/s)
O        0.62 ± 0.01  36          0 of 36           0           not resolved
F        1.19 ± 0.01  252         1 of 252          0           not resolved
Fe       0.50 ± 0.01  90          0 of 90           0           not resolved
Pd       0.55 ± 0.01  72          0 of 72           0           not resolved

Configurations for which the potential warned that its answers are less reliable, which the errors here leave out
in                              share (%)
the heating                     83
the runs beside the melt        49
the runs at fixed temperatures  100

Wall time and hardware
Molecular dynamics (heating, beside the melt, fixed temperatures) in the learned potential, 450 to 1350 atoms, 413868 configurations: 2456 s on one NVIDIA H100 shared with up to 1 other run
